# Core-level photoemission: Y2Ta2Po, polymorph S1 (part 1 of 2)

Y2Ta2Po is treated as an alloy, with no charges.

A core electron's binding energy is the cost of taking it out, and has two parts. The first is the depth of its level in the ground state, which follows the electrostatic potential at the atom. The second is the energy that the other electrons gain as they screen the hole. The second's change between crystals can outweigh the first's, so both are calculated. What the hole adds to the depth is E(hole) − E(ground) + the level in that supercell + the images' correction, or in a metal less the Fermi level in place of that correction. Softer PAW files move the zero of all levels, so a supercell's level differs from that in the crystal's own cell.

The depths come from the crystal's own cell, in r²SCAN at a cutoff of 500 eV, on the structure that r²SCAN+rVV10 relaxed. They are repeated in LAK, a meta-GGA of another design, for an error bar. A level includes exchange and correlation, and feels the potential over its own shell, so its shifts differ from shell to shell, and from those of the electrostatic potential at the core. The holes are made one at a time in supercells, in the same functional at 450 eV with the atoms held, and with softer PAW files for the atoms that only screen. They are made on sites that are picked to differ in depth and in neighbours, and each other site takes the screening of the one that is most like it in both.

Every energy with a hole holds a constant of that atom's PAW file, so the sums below aren't binding energies, and only their differences between crystals or sites have meaning. Each crystal's energies are counted from its own valence top, or from its Fermi level if it has no gap. A spectrometer counts from the Fermi level, whose place in a gap depends on the sample, so a measurement would shift all of one insulator's lines together, and their spacings are the safer test. Spin–orbit partners, multiplets and satellites aren't calculated.

Polymorph S1 has the space group Cmcm and 10 atoms in its cell. Taken as metals: Y2Ta2Po, Y8Po3, Ta, YPo.

For reference, Y8Po3, Ta and YPo are relaxed in the same way and put through the same calculation. They made up the lowest mixture of competing phases at 0 K in the learned potential of the structure search. DFT may favour another mixture, so a sample that split could hold other phases, with other spectra.

## Y2Ta2Po, polymorph S1

Within 0.02 Å its space group is Cmcm, and its cell of 10 atoms has these vectors in Å, which fix x, y and z: a₁ = (4.1913, 0.0000, 0.0000); a₂ = (0.0000, 0.0000, 6.0185); a₃ = (2.0957, -10.4572, 0.0000). Each atom's number in VASP's tables for this cell (a supercell has its own), its site and its fractional coordinates are:

```
  1 Y1    0.10763 0.75000 0.78475
  2 Y1    0.89237 0.25000 0.21525
  3 Y2    0.65778 0.25000 0.68444
  4 Y2    0.34222 0.75000 0.31556
  5 Ta1   0.50000 0.50000 0.00000
  6 Ta1   0.50000 0.00000 0.00000
  7 Ta2   0.95848 0.75000 0.08303
  8 Ta2   0.04152 0.25000 0.91697
  9 Po1   0.28070 0.25000 0.43859
 10 Po1   0.71929 0.75000 0.56141
```

| Site | Atoms in the cell | Neighbours (within 1.2 times either atom's nearest, as they are or scaled by covalent radii, with no atom but hydrogen between; a cation among anions lists only those) |
| --- | --- | --- |
| Y1 | 2 | 7 Ta at 3.12–3.42 Å; 2 Po at 3.14 Å; 4 Y at 3.81 Å |
| Y2 | 2 | 2 Ta at 3.21 Å; 4 Po at 3.27–3.32 Å; 2 Ta at 3.63 Å; 4 Y at 3.81 Å |
| Ta1 | 2 | 6 Ta at 2.72–3.01 Å; 6 Y at 3.42–3.63 Å |
| Ta2 | 2 | 4 Ta at 2.72 Å; 5 Y at 3.12–3.31 Å |
| Po1 | 2 | 6 Y at 3.14–3.32 Å |

The ground state in r²SCAN, on a 8×6×3 mesh, where the Fermi level is at 5.4091 eV. Its core levels, by atom, are:

```
       N       E                     dE             d eps       ncg     rms          rms(c)
DAV:  21    -0.407527697896E+03    0.28621E-06   -0.12741E-06  4952   0.132E-02
   1 F= -.40752770E+03 E0= -.40750370E+03  d E =-.479981E-01

the core state eigenenergies are
   1-  1s -16942.4573  2s  -2331.4310  2p  -2079.5613  3s   -372.0536  3p   -289.0596
       3d   -152.0362
   2-  1s -16942.4573  2s  -2331.4310  2p  -2079.5613  3s   -372.0536  3p   -289.0596
       3d   -152.0362
   3-  1s -16943.0325  2s  -2331.9806  2p  -2080.1141  3s   -372.5663  3p   -289.5717
       3d   -152.5483
   4-  1s -16943.0325  2s  -2331.9806  2p  -2080.1141  3s   -372.5663  3p   -289.5717
       3d   -152.5483
   5-  1s -67523.2563  2s -11631.6586  2p -10200.2507  3s  -2674.2882  3p  -2247.1489
       3d  -1750.0224  4s   -547.5051  4p   -406.5017  4d   -225.5324  4f    -24.4345
   6-  1s -67523.2563  2s -11631.6586  2p -10200.2507  3s  -2674.2882  3p  -2247.1489
       3d  -1750.0224  4s   -547.5051  4p   -406.5017  4d   -225.5324  4f    -24.4345
   7-  1s -67523.1776  2s -11631.5716  2p -10200.1641  3s  -2674.2000  3p  -2247.0607
       3d  -1749.9338  4s   -547.4145  4p   -406.4107  4d   -225.4404  4f    -24.3430
   8-  1s -67523.1776  2s -11631.5716  2p -10200.1641  3s  -2674.2000  3p  -2247.0607
       3d  -1749.9338  4s   -547.4145  4p   -406.4107  4d   -225.4404  4f    -24.3430
   9-  1s -93462.2029  2s -16906.5846  2p -14426.4062  3s  -4118.1116  3p  -3410.3502
       3d  -2713.2884  4s   -963.7791  4p   -730.8159  4d   -468.0086  4f   -179.6442
       5p   -103.5727
  10-  1s -93462.2029  2s -16906.5846  2p -14426.4062  3s  -4118.1116  3p  -3410.3502
       3d  -2713.2884  4s   -963.7791  4p   -730.8159  4d   -468.0086  4f   -179.6442
       5p   -103.5727
```

The ground state in LAK, on a 8×6×3 mesh, where the Fermi level is at 5.6305 eV. Its core levels, by atom, are:

```
       N       E                     dE             d eps       ncg     rms          rms(c)
DAV:  20     0.352527168326E+03    0.91009E-06   -0.34617E-07  4840   0.678E-03
   1 F= 0.35252717E+03 E0= 0.35255194E+03  d E =-.495469E-01

the core state eigenenergies are
   1-  1s -16959.0609  2s  -2339.9874  2p  -2089.0561  3s   -375.8330  3p   -292.6477
       3d   -155.1991
   2-  1s -16959.0609  2s  -2339.9874  2p  -2089.0561  3s   -375.8330  3p   -292.6477
       3d   -155.1991
   3-  1s -16959.5871  2s  -2340.4879  2p  -2089.5595  3s   -376.2972  3p   -293.1110
       3d   -155.6622
   4-  1s -16959.5871  2s  -2340.4879  2p  -2089.5595  3s   -376.2972  3p   -293.1110
       3d   -155.6622
   5-  1s -67555.6902  2s -11651.4284  2p -10221.8330  3s  -2682.8435  3p  -2256.1667
       3d  -1760.3200  4s   -551.6042  4p   -410.5713  4d   -229.5505  4f    -27.4528
   6-  1s -67555.6902  2s -11651.4284  2p -10221.8330  3s  -2682.8435  3p  -2256.1667
       3d  -1760.3200  4s   -551.6042  4p   -410.5713  4d   -229.5505  4f    -27.4528
   7-  1s -67555.6581  2s -11651.3870  2p -10221.7921  3s  -2682.7999  3p  -2256.1232
       3d  -1760.2762  4s   -551.5569  4p   -410.5233  4d   -229.5015  4f    -27.4037
   8-  1s -67555.6581  2s -11651.3870  2p -10221.7921  3s  -2682.7999  3p  -2256.1232
       3d  -1760.2762  4s   -551.5569  4p   -410.5233  4d   -229.5015  4f    -27.4037
   9-  1s -93497.3842  2s -16929.7592  2p -14452.1136  3s  -4128.7318  3p  -3421.6375
       3d  -2725.9416  4s   -968.8552  4p   -735.8258  4d   -473.1570  4f   -184.3676
       5p   -105.4636
  10-  1s -93497.3842  2s -16929.7592  2p -14452.1136  3s  -4128.7318  3p  -3421.6375
       3d  -2725.9416  4s   -968.8552  4p   -735.8258  4d   -473.1570  4f   -184.3676
       5p   -105.4636
```

A level's depth is the Fermi level less its own energy:

| Site | Shell | Depth in r²SCAN (eV) | Depth in LAK (eV) |
| --- | --- | --- | --- |
| Y1 | 3d | 157.445 | 160.830 |
| Y2 | 3d | 157.957 | 161.293 |
| Ta1 | 4f | 29.844 | 33.083 |
| Ta2 | 4f | 29.752 | 33.034 |
| Po1 | 4f | 185.053 | 189.998 |

Its holes are made in a supercell of 40 atoms, in which a hole's images lie at least 10.3 Å away. It has no gap, so the electron stays in the cell, at the Fermi level.

A hole in Y1's 3d shell, on a 4×4×3 mesh. The settings with the hole are below, and then the last cycles without it and with it.

```
ENCUT = 450
LREAL = Auto
NBANDS = 218
ISMEAR = 0
SIGMA = 0.1
METAGGA = R2SCAN
ICORELEVEL = 2
CLNT = 1
CLN = 3
CLL = 2
CLZ = 1
NELECT = 401.0

       N       E                     dE             d eps       ncg     rms          rms(c)
DAV:  11    -0.159111714820E+04    0.91090E-04   -0.13772E-03  8632   0.109E-01    0.810E-02
DAV:  12    -0.159111714629E+04    0.19142E-05   -0.26066E-04  6944   0.479E-02
   1 F= -.15911171E+04 E0= -.15910298E+04  d E =-.174792E+00
the core state eigenenergies are
   1-  1s -16943.0034  2s  -2331.9761  2p  -2080.1064  3s   -372.5978  3p   -289.6038
       3d   -152.5804

       N       E                     dE             d eps       ncg     rms          rms(c)
DAV:  12    -0.173625871910E+04    0.25194E-04   -0.47377E-04  7912   0.385E-02    0.150E-01
DAV:  13    -0.173625872394E+04   -0.48439E-05   -0.15911E-04  6248   0.265E-02
   1 F= -.17362587E+04 E0= -.17361717E+04  d E =-.173980E+00
```

VASP's list of core levels for the supercell without the hole has it at -152.5804 eV, and that run has its Fermi level at 4.8635 eV. So the hole adds (-1736.172) − (-1591.030) + (-152.580) − (4.863) = -302.586 eV to the level's depth.

A hole in Y2's 3d shell, on a 4×4×3 mesh. The settings with the hole are below, and then the last cycles without it and with it.

```
ENCUT = 450
LREAL = Auto
NBANDS = 218
ISMEAR = 0
SIGMA = 0.1
METAGGA = R2SCAN
ICORELEVEL = 2
CLNT = 1
CLN = 3
CLL = 2
CLZ = 1
NELECT = 401.0

       N       E                     dE             d eps       ncg     rms          rms(c)
DAV:  10    -0.159111715449E+04    0.17328E-04   -0.67135E-04  7680   0.891E-02    0.759E-02
DAV:  11    -0.159111714544E+04    0.90504E-05   -0.23789E-04  6872   0.475E-02
   1 F= -.15911171E+04 E0= -.15910298E+04  d E =-.174789E+00
the core state eigenenergies are
   1-  1s -16943.5599  2s  -2332.5081  2p  -2080.6415  3s   -373.0947  3p   -290.1001
       3d   -153.0767

       N       E                     dE             d eps       ncg     rms          rms(c)
DAV:  12    -0.173590079731E+04    0.41358E-04   -0.50764E-04  8072   0.391E-02    0.188E-01
DAV:  13    -0.173590079998E+04   -0.26703E-05   -0.71462E-05  5352   0.201E-02
   1 F= -.17359008E+04 E0= -.17358163E+04  d E =-.168935E+00
```

VASP's list of core levels for the supercell without the hole has it at -153.0767 eV, and that run has its Fermi level at 4.8636 eV. So the hole adds (-1735.816) − (-1591.030) + (-153.077) − (4.864) = -302.727 eV to the level's depth.

A hole in Ta1's 4f shell, on a 4×4×3 mesh. The settings with the hole are below, and then the last cycles without it and with it.

```
ENCUT = 450
LREAL = Auto
NBANDS = 219
ISMEAR = 0
SIGMA = 0.1
NELECT = 403.0
METAGGA = R2SCAN
ICORELEVEL = 2
CLNT = 2
CLN = 4
CLL = 3
CLZ = 1

       N       E                     dE             d eps       ncg     rms          rms(c)
DAV:  10    -0.159359484894E+04   -0.28753E-04   -0.59265E-04 12216   0.650E-02    0.941E-02
DAV:  11    -0.159359484851E+04    0.42225E-06   -0.22478E-04 10512   0.434E-02
   1 F= -.15935948E+04 E0= -.15935074E+04  d E =-.174827E+00
the core state eigenenergies are
  17-  1s -67523.7445  2s -11632.1429  2p -10200.7354  3s  -2674.7665  3p  -2247.6272
       3d  -1750.5014  4s   -547.9739  4p   -406.9696  4d   -225.9991  4f    -24.8966

       N       E                     dE             d eps       ncg     rms          rms(c)
DAV:  28    -0.178835122756E+04    0.59639E-04   -0.10240E-04  8568   0.260E-02    0.896E-02
DAV:  29    -0.178835120958E+04    0.17976E-04   -0.87114E-05  7984   0.184E-02
   1 F= -.17883512E+04 E0= -.17882686E+04  d E =-.165296E+00
```

VASP's list of core levels for the supercell without the hole has it at -24.8966 eV, and that run has its Fermi level at 4.9490 eV. So the hole adds (-1788.269) − (-1593.507) + (-24.897) − (4.949) = -224.607 eV to the level's depth.

A hole in Ta2's 4f shell, on a 4×4×3 mesh. The settings with the hole are below, and then the last cycles without it and with it.

```
ENCUT = 450
LREAL = Auto
NBANDS = 219
ISMEAR = 0
SIGMA = 0.1
NELECT = 403.0
METAGGA = R2SCAN
ICORELEVEL = 2
CLNT = 2
CLN = 4
CLL = 3
CLZ = 1

       N       E                     dE             d eps       ncg     rms          rms(c)
DAV:  11    -0.159359237503E+04    0.92328E-05   -0.50974E-04  7816   0.646E-02    0.817E-02
DAV:  12    -0.159359234549E+04    0.29547E-04   -0.25625E-04  6872   0.485E-02
   1 F= -.15935923E+04 E0= -.15935049E+04  d E =-.174809E+00
the core state eigenenergies are
  17-  1s -67523.6612  2s -11632.0512  2p -10200.6441  3s  -2674.6735  3p  -2247.5342
       3d  -1750.4081  4s   -547.8787  4p   -406.8739  4d   -225.9025  4f    -24.8005

       N       E                     dE             d eps       ncg     rms          rms(c)
DAV:  13    -0.178843261829E+04   -0.36114E-05   -0.14599E-03  7792   0.594E-02    0.191E+00
DAV:  14    -0.178843264422E+04   -0.25923E-04   -0.28297E-04  8184   0.379E-02
   1 F= -.17884326E+04 E0= -.17883483E+04  d E =-.168707E+00
```

VASP's list of core levels for the supercell without the hole has it at -24.8005 eV, and that run has its Fermi level at 4.9490 eV. So the hole adds (-1788.348) − (-1593.505) + (-24.800) − (4.949) = -224.593 eV to the level's depth.

A hole in Po1's 4f shell, on a 4×4×3 mesh. The settings with the hole are below, and then the last cycles without it and with it.

```
ENCUT = 450
LREAL = Auto
NBANDS = 224
ISMEAR = 0
SIGMA = 0.1
NELECT = 413.0
METAGGA = R2SCAN
ICORELEVEL = 2
CLNT = 3
CLN = 4
CLL = 3
CLZ = 1

       N       E                     dE             d eps       ncg     rms          rms(c)
DAV:  12    -0.159101971057E+04    0.52051E-04   -0.39410E-04  8216   0.579E-02    0.669E-02
DAV:  13    -0.159101969446E+04    0.16112E-04   -0.18672E-04  6824   0.461E-02
   1 F= -.15910197E+04 E0= -.15909323E+04  d E =-.174758E+00
the core state eigenenergies are
  33-  1s -93462.8246  2s -16907.2099  2p -14427.0314  3s  -4118.7413  3p  -3410.9800
       3d  -2713.9177  4s   -964.4153  4p   -731.4528  4d   -468.6462  4f   -180.2820
       5p   -104.2189

       N       E                     dE             d eps       ncg     rms          rms(c)
DAV:  11    -0.191272259732E+04   -0.52911E-04   -0.10944E-04  6328   0.350E-02    0.404E-02
DAV:  12    -0.191272261484E+04   -0.17520E-04   -0.46543E-05  5064   0.295E-02
   1 F= -.19127226E+04 E0= -.19126360E+04  d E =-.173204E+00
```

VASP's list of core levels for the supercell without the hole has it at -180.2820 eV, and that run has its Fermi level at 4.7599 eV. So the hole adds (-1912.636) − (-1590.932) + (-180.282) − (4.760) = -506.746 eV to the level's depth.

| Site | Depth (eV) | Hole taken from | What it adds (eV) | Sum (eV) |
| --- | --- | --- | --- | --- |
| Y1 | 157.445 | Y1 | -302.586 | -145.141 |
| Y2 | 157.957 | Y2 | -302.727 | -144.770 |
| Ta1 | 29.844 | Ta1 | -224.607 | -194.763 |
| Ta2 | 29.752 | Ta2 | -224.593 | -194.841 |
| Po1 | 185.053 | Po1 | -506.746 | -321.692 |

## Y8Po3, a competing phase

Within 0.02 Å its space group is Cm, and its cell of 44 atoms has these vectors in Å, which fix x, y and z: a₁ = (0.0000, -4.1426, 0.0000); a₂ = (-15.8658, 2.0713, 0.0000); a₃ = (-2.5411, 2.0713, -20.8816). Each atom's number in VASP's tables for this cell (a supercell has its own), its site and its fractional coordinates are:

```
  1 Y1    0.48710 0.40960 0.56459
  2 Y2    0.51138 0.58812 0.43464
  3 Y3    0.66610 0.48757 0.84464
  4 Y4    0.33335 0.51276 0.15395
  5 Y5    0.78864 0.71308 0.86421
  6 Y6    0.21276 0.28987 0.13565
  7 Y7    0.13086 0.32633 0.93539
  8 Y8    0.86863 0.67300 0.06427
  9 Y9    0.80537 0.36023 0.25050
 10 Y10   0.19675 0.64308 0.75042
 11 Y11   0.93670 0.92660 0.94681
 12 Y12   0.06330 0.07307 0.05354
 13 Y13   0.90901 0.22841 0.58962
 14 Y14   0.09069 0.77006 0.41132
 15 Y15   0.82949 0.00219 0.65680
 16 Y16   0.17067 0.99781 0.34354
 17 Y17   0.77802 0.15862 0.39741
 18 Y18   0.22359 0.84221 0.60497
 19 Y19   0.92224 0.41625 0.42823
 20 Y20   0.07592 0.58090 0.57094
 21 Y21   0.26096 0.56519 0.95673
 22 Y22   0.73861 0.43670 0.04051
 23 Y23   0.95989 0.63546 0.28432
 24 Y24   0.03920 0.36295 0.71545
 25 Y25   0.70084 0.93182 0.46986
 26 Y26   0.29868 0.06720 0.53016
 27 Y27   0.35226 0.89532 0.80921
 28 Y28   0.64895 0.10924 0.18866
 29 Y29   0.50736 0.10434 0.91037
 30 Y30   0.49236 0.89475 0.08998
 31 Y31   0.43862 0.16147 0.71576
 32 Y32   0.56081 0.83740 0.28421
 33 Po1   0.63252 0.73225 0.53279
 34 Po2   0.36807 0.26624 0.46990
 35 Po3   0.36906 0.77420 0.96391
 36 Po4   0.63024 0.22377 0.03670
 37 Po5   0.92766 0.04801 0.80732
 38 Po6   0.07300 0.95299 0.19301
 39 Po7   0.55543 0.28552 0.82534
 40 Po8   0.44362 0.71298 0.17427
 41 Po9   0.60358 0.52086 0.68630
 42 Po10  0.39607 0.47736 0.31478
 43 Po11  0.76026 0.80102 0.71951
 44 Po12  0.24036 0.20125 0.27947
```

| Site | Atoms in the cell | Neighbours (within 1.2 times either atom's nearest, as they are or scaled by covalent radii, with no atom but hydrogen between; a cation among anions lists only those) |
| --- | --- | --- |
| Y1 | 1 | 2 Po at 3.20–3.28 Å; 9 Y at 3.43–3.79 Å |
| Y2 | 1 | 2 Po at 3.24–3.26 Å; 9 Y at 3.44–3.78 Å |
| Y3 | 1 | 2 Po at 3.28–3.31 Å; 7 Y at 3.47–3.65 Å; 5 Y at 4.10–4.14 Å |
| Y4 | 1 | 2 Po at 3.26–3.36 Å; 7 Y at 3.48–3.63 Å; 5 Y at 4.11–4.14 Å |
| Y5 | 1 | 3 Po at 3.18–3.19 Å; 9 Y at 3.45–4.18 Å |
| Y6 | 1 | 3 Po at 3.18–3.20 Å; 7 Y at 3.47–3.60 Å; 4 Y at 4.03–4.18 Å |
| Y7 | 1 | 4 Po at 3.23–3.26 Å; 10 Y at 3.63–4.18 Å |
| Y8 | 1 | 4 Po at 3.23–3.24 Å; 10 Y at 3.63–4.18 Å |
| Y9 | 1 | 4 Po at 3.19–3.26 Å; 8 Y at 3.47–4.17 Å |
| Y10 | 1 | 4 Po at 3.24–3.26 Å; 4 Y at 3.45–3.62 Å; 3 Y at 4.02–4.33 Å |
| Y11 | 1 | 3 Po at 3.17–3.31 Å; 8 Y at 3.42–3.99 Å |
| Y12 | 1 | 3 Po at 3.15–3.30 Å; 7 Y at 3.42–3.64 Å; 1 Y at 4.03 Å |
| Y13 | 1 | 2 Po at 3.26 Å; 8 Y at 3.43–3.70 Å |
| Y14 | 1 | 2 Po at 3.29 Å; 8 Y at 3.45–3.72 Å |
| Y15 | 1 | 2 Po at 3.30–3.33 Å; 9 Y at 3.43–4.02 Å |
| Y16 | 1 | 2 Po at 3.33–3.34 Å; 7 Y at 3.43–3.72 Å; 2 Y at 4.08 Å |
| Y17 | 1 | 4 Po at 3.19–3.24 Å; 5 Y at 3.58–3.73 Å; 4 Y at 4.14–4.22 Å |
| Y18 | 1 | 4 Po at 3.18–3.21 Å; 5 Y at 3.55–3.72 Å; 3 Y at 4.12–4.14 Å |
| Y19 | 1 | 4 Po at 3.20–3.22 Å; 4 Y at 3.44–3.53 Å; 3 Y at 3.95–4.33 Å |
| Y20 | 1 | 4 Po at 3.20–3.24 Å; 4 Y at 3.43–3.53 Å; 1 Y at 4.02 Å |
| Y21 | 1 | 10 Y at 3.27–4.13 Å; 1 Po at 3.34 Å |
| Y22 | 1 | 10 Y at 3.27–4.10 Å; 1 Po at 3.39 Å |
| Y23 | 1 | 4 Po at 3.24–3.26 Å; 10 Y at 3.62–4.33 Å |
| Y24 | 1 | 4 Po at 3.23–3.25 Å; 9 Y at 3.60–4.14 Å |
| Y25 | 1 | 1 Po at 3.28 Å; 9 Y at 3.34–3.73 Å |
| Y26 | 1 | 1 Po at 3.26 Å; 9 Y at 3.34–3.72 Å |
| Y27 | 1 | 5 Po at 3.18–3.57 Å; 4 Y at 3.63–3.64 Å; 6 Y at 4.02–4.33 Å |
| Y28 | 1 | 5 Po at 3.22–3.48 Å; 4 Y at 3.60–3.62 Å; 5 Y at 4.08–4.19 Å |
| Y29 | 1 | 4 Po at 3.20–3.45 Å; 4 Y at 3.51–3.64 Å; 6 Y at 4.08–4.17 Å |
| Y30 | 1 | 4 Po at 3.20–3.45 Å; 4 Y at 3.52–3.64 Å; 6 Y at 4.08–4.19 Å |
| Y31 | 1 | 3 Po at 3.21–3.23 Å; 7 Y at 3.43–4.08 Å |
| Y32 | 1 | 3 Po at 3.22–3.24 Å; 7 Y at 3.45–4.08 Å |
| Po1 | 1 | 8 Y at 3.20–3.29 Å |
| Po2 | 1 | 8 Y at 3.19–3.26 Å |
| Po3 | 1 | 9 Y at 3.17–3.57 Å |
| Po4 | 1 | 9 Y at 3.15–3.48 Å |
| Po5 | 1 | 8 Y at 3.18–3.33 Å |
| Po6 | 1 | 8 Y at 3.21–3.33 Å |
| Po7 | 1 | 7 Y at 3.20–3.28 Å |
| Po8 | 1 | 7 Y at 3.20–3.26 Å |
| Po9 | 1 | 8 Y at 3.24–3.31 Å |
| Po10 | 1 | 8 Y at 3.19–3.36 Å |
| Po11 | 1 | 8 Y at 3.18–3.30 Å |
| Po12 | 1 | 8 Y at 3.18–3.34 Å |

The ground state in r²SCAN, on a 8×2×2 mesh, where the Fermi level is at 3.9052 eV. Its core levels, by atom, are:

```
       N       E                     dE             d eps       ncg     rms          rms(c)
DAV:  31    -0.139113442253E+04    0.62603E-05   -0.70511E-05 13048   0.205E-02
   1 F= -.13911344E+04 E0= -.13910383E+04  d E =-.192316E+00

the core state eigenenergies are
   1-  1s -16944.1486  2s  -2333.1090  2p  -2081.2400  3s   -373.7336  3p   -290.7395
       3d   -153.7151
   2-  1s -16944.1599  2s  -2333.1197  2p  -2081.2509  3s   -373.7422  3p   -290.7480
       3d   -153.7237
   3-  1s -16944.5121  2s  -2333.4672  2p  -2081.5995  3s   -374.0696  3p   -291.0753
       3d   -154.0516
   4-  1s -16944.4921  2s  -2333.4459  2p  -2081.5784  3s   -374.0482  3p   -291.0538
       3d   -154.0300
   5-  1s -16944.1130  2s  -2333.0635  2p  -2081.1950  3s   -373.6917  3p   -290.6975
       3d   -153.6722
   6-  1s -16944.1275  2s  -2333.0777  2p  -2081.2092  3s   -373.7044  3p   -290.7102
       3d   -153.6849
   7-  1s -16944.9315  2s  -2333.8657  2p  -2082.0000  3s   -374.4506  3p   -291.4558
       3d   -154.4314
   8-  1s -16944.8940  2s  -2333.8287  2p  -2081.9629  3s   -374.4160  3p   -291.4212
       3d   -154.3968
   9-  1s -16944.6567  2s  -2333.5786  2p  -2081.7133  3s   -374.1717  3p   -291.1768
       3d   -154.1511
  10-  1s -16944.7030  2s  -2333.6239  2p  -2081.7588  3s   -374.2140  3p   -291.2190
       3d   -154.1935
  11-  1s -16944.1730  2s  -2333.1134  2p  -2081.2462  3s   -373.7274  3p   -290.7329
       3d   -153.7076
  12-  1s -16944.1530  2s  -2333.0935  2p  -2081.2262  3s   -373.7095  3p   -290.7150
       3d   -153.6896
  13-  1s -16944.2423  2s  -2333.1933  2p  -2081.3255  3s   -373.8072  3p   -290.8129
       3d   -153.7884
  14-  1s -16944.3025  2s  -2333.2529  2p  -2081.3853  3s   -373.8619  3p   -290.8675
       3d   -153.8432
  15-  1s -16944.4848  2s  -2333.4414  2p  -2081.5734  3s   -374.0500  3p   -291.0557
       3d   -154.0319
  16-  1s -16944.5451  2s  -2333.5013  2p  -2081.6335  3s   -374.1057  3p   -291.1114
       3d   -154.0877
  17-  1s -16944.7481  2s  -2333.6851  2p  -2081.8188  3s   -374.2823  3p   -291.2876
       3d   -154.2629
  18-  1s -16944.7134  2s  -2333.6508  2p  -2081.7843  3s   -374.2506  3p   -291.2559
       3d   -154.2311
  19-  1s -16944.6016  2s  -2333.5233  2p  -2081.6577  3s   -374.1234  3p   -291.1285
       3d   -154.1025
  20-  1s -16944.6296  2s  -2333.5508  2p  -2081.6855  3s   -374.1481  3p   -291.1532
       3d   -154.1273
  21-  1s -16944.2678  2s  -2333.2293  2p  -2081.3603  3s   -373.8544  3p   -290.8604
       3d   -153.8361
  22-  1s -16944.2701  2s  -2333.2304  2p  -2081.3616  3s   -373.8536  3p   -290.8595
       3d   -153.8352
  23-  1s -16944.9832  2s  -2333.9173  2p  -2082.0519  3s   -374.4960  3p   -291.5011
       3d   -154.4770
  24-  1s -16944.9777  2s  -2333.9125  2p  -2082.0470  3s   -374.4924  3p   -291.4975
       3d   -154.4734
  25-  1s -16944.2709  2s  -2333.2355  2p  -2081.3664  3s   -373.8578  3p   -290.8637
       3d   -153.8398
  26-  1s -16944.2396  2s  -2333.2052  2p  -2081.3359  3s   -373.8305  3p   -290.8365
       3d   -153.8124
  27-  1s -16944.7376  2s  -2333.6532  2p  -2081.7887  3s   -374.2362  3p   -291.2410
       3d   -154.2154
  28-  1s -16944.7659  2s  -2333.6797  2p  -2081.8154  3s   -374.2608  3p   -291.2656
       3d   -154.2399
  29-  1s -16944.7599  2s  -2333.6965  2p  -2081.8303  3s   -374.2900  3p   -291.2952
       3d   -154.2706
  30-  1s -16944.7864  2s  -2333.7223  2p  -2081.8562  3s   -374.3136  3p   -291.3188
       3d   -154.2943
  31-  1s -16944.5589  2s  -2333.5010  2p  -2081.6342  3s   -374.1014  3p   -291.1068
       3d   -154.0823
  32-  1s -16944.6116  2s  -2333.5525  2p  -2081.6860  3s   -374.1485  3p   -291.1539
       3d   -154.1295
  33-  1s -93464.5389  2s -16908.9112  2p -14428.7329  3s  -4120.4386  3p  -3412.6772
       3d  -2715.6148  4s   -966.1075  4p   -733.1442  4d   -470.3367  4f   -181.9723
       5p   -105.9046
  34-  1s -93464.5667  2s -16908.9405  2p -14428.7622  3s  -4120.4695  3p  -3412.7082
       3d  -2715.6456  4s   -966.1406  4p   -733.1775  4d   -470.3702  4f   -182.0060
       5p   -105.9427
  35-  1s -93464.6624  2s -16909.0326  2p -14428.8544  3s  -4120.5603  3p  -3412.7990
       3d  -2715.7363  4s   -966.2301  4p   -733.2668  4d   -470.4593  4f   -182.0950
       5p   -106.0299
  36-  1s -93464.6702  2s -16909.0397  2p -14428.8616  3s  -4120.5671  3p  -3412.8057
       3d  -2715.7430  4s   -966.2363  4p   -733.2729  4d   -470.4654  4f   -182.1010
       5p   -106.0348
  37-  1s -93464.5505  2s -16908.9218  2p -14428.7436  3s  -4120.4493  3p  -3412.6880
       3d  -2715.6254  4s   -966.1186  4p   -733.1553  4d   -470.3477  4f   -181.9834
       5p   -105.9168
  38-  1s -93464.5427  2s -16908.9128  2p -14428.7347  3s  -4120.4393  3p  -3412.6779
       3d  -2715.6154  4s   -966.1070  4p   -733.1435  4d   -470.3358  4f   -181.9714
       5p   -105.9018
  39-  1s -93464.4710  2s -16908.8457  2p -14428.6675  3s  -4120.3718  3p  -3412.6104
       3d  -2715.5483  4s   -966.0384  4p   -733.0749  4d   -470.2673  4f   -181.9027
       5p   -105.8296
  40-  1s -93464.4726  2s -16908.8474  2p -14428.6692  3s  -4120.3735  3p  -3412.6121
       3d  -2715.5500  4s   -966.0401  4p   -733.0766  4d   -470.2690  4f   -181.9044
       5p   -105.8312
  41-  1s -93464.6289  2s -16908.9991  2p -14428.8210  3s  -4120.5253  3p  -3412.7639
       3d  -2715.7015  4s   -966.1925  4p   -733.2290  4d   -470.4212  4f   -182.0567
       5p   -105.9858
  42-  1s -93464.6426  2s -16909.0138  2p -14428.8357  3s  -4120.5412  3p  -3412.7798
       3d  -2715.7173  4s   -966.2100  4p   -733.2466  4d   -470.4390  4f   -182.0746
       5p   -106.0067
  43-  1s -93464.5998  2s -16908.9695  2p -14428.7913  3s  -4120.4961  3p  -3412.7347
       3d  -2715.6722  4s   -966.1642  4p   -733.2007  4d   -470.3930  4f   -182.0286
       5p   -105.9596
  44-  1s -93464.5728  2s -16908.9411  2p -14428.7631  3s  -4120.4666  3p  -3412.7052
       3d  -2715.6427  4s   -966.1330  4p   -733.1693  4d   -470.3614  4f   -181.9968
       5p   -105.9246
```

The ground state in LAK, on a 8×2×2 mesh, where the Fermi level is at 4.0934 eV. Its core levels, by atom, are:

```
       N       E                     dE             d eps       ncg     rms          rms(c)
DAV:  40     0.115281505715E+04    0.52632E-05   -0.61286E-06  7032   0.140E-02
   1 F= 0.11528151E+04 E0= 0.11528974E+04  d E =-.164763E+00

the core state eigenenergies are
   1-  1s -16960.8432  2s  -2341.7571  2p  -2090.8264  3s   -377.5980  3p   -294.4124
       3d   -156.9632
   2-  1s -16960.8504  2s  -2341.7637  2p  -2090.8332  3s   -377.6027  3p   -294.4171
       3d   -156.9679
   3-  1s -16961.1892  2s  -2342.0958  2p  -2091.1667  3s   -377.9149  3p   -294.7291
       3d   -157.2803
   4-  1s -16961.2077  2s  -2342.1113  2p  -2091.1825  3s   -377.9254  3p   -294.7394
       3d   -157.2907
   5-  1s -16960.7635  2s  -2341.6691  2p  -2090.7383  3s   -377.5170  3p   -294.3312
       3d   -156.8810
   6-  1s -16960.8222  2s  -2341.7253  2p  -2090.7949  3s   -377.5661  3p   -294.3801
       3d   -156.9301
   7-  1s -16961.5978  2s  -2342.4819  2p  -2091.5545  3s   -378.2824  3p   -295.0958
       3d   -157.6463
   8-  1s -16961.5524  2s  -2342.4385  2p  -2091.5108  3s   -378.2432  3p   -295.0567
       3d   -157.6071
   9-  1s -16961.3220  2s  -2342.1972  2p  -2091.2697  3s   -378.0045  3p   -294.8177
       3d   -157.3672
  10-  1s -16961.3323  2s  -2342.2089  2p  -2091.2812  3s   -378.0191  3p   -294.8324
       3d   -157.3818
  11-  1s -16960.8764  2s  -2341.7679  2p  -2090.8387  3s   -377.5953  3p   -294.4090
       3d   -156.9587
  12-  1s -16960.8815  2s  -2341.7723  2p  -2090.8432  3s   -377.5990  3p   -294.4127
       3d   -156.9623
  13-  1s -16960.9609  2s  -2341.8637  2p  -2090.9342  3s   -377.6912  3p   -294.5052
       3d   -157.0558
  14-  1s -16961.0183  2s  -2341.9198  2p  -2090.9906  3s   -377.7420  3p   -294.5560
       3d   -157.1067
  15-  1s -16961.2083  2s  -2342.1153  2p  -2091.1860  3s   -377.9374  3p   -294.7515
       3d   -157.3027
  16-  1s -16961.2694  2s  -2342.1760  2p  -2091.2470  3s   -377.9933  3p   -294.8074
       3d   -157.3588
  17-  1s -16961.4264  2s  -2342.3149  2p  -2091.3867  3s   -378.1263  3p   -294.9399
       3d   -157.4901
  18-  1s -16961.3798  2s  -2342.2693  2p  -2091.3408  3s   -378.0853  3p   -294.8989
       3d   -157.4490
  19-  1s -16961.2685  2s  -2342.1436  2p  -2091.2157  3s   -377.9582  3p   -294.7714
       3d   -157.3205
  20-  1s -16961.2809  2s  -2342.1556  2p  -2091.2277  3s   -377.9691  3p   -294.7823
       3d   -157.3315
  21-  1s -16960.9654  2s  -2341.8842  2p  -2090.9530  3s   -377.7318  3p   -294.5464
       3d   -157.0972
  22-  1s -16960.9997  2s  -2341.9149  2p  -2090.9842  3s   -377.7558  3p   -294.5703
       3d   -157.1211
  23-  1s -16961.6777  2s  -2342.5594  2p  -2091.6327  3s   -378.3485  3p   -295.1618
       3d   -157.7126
  24-  1s -16961.6634  2s  -2342.5460  2p  -2091.6192  3s   -378.3376  3p   -295.1509
       3d   -157.7016
  25-  1s -16960.9946  2s  -2341.9126  2p  -2090.9820  3s   -377.7507  3p   -294.5652
       3d   -157.1164
  26-  1s -16960.9663  2s  -2341.8852  2p  -2090.9544  3s   -377.7262  3p   -294.5407
       3d   -157.0918
  27-  1s -16961.3928  2s  -2342.2599  2p  -2091.3332  3s   -378.0561  3p   -294.8689
       3d   -157.4183
  28-  1s -16961.4422  2s  -2342.3071  2p  -2091.3808  3s   -378.0987  3p   -294.9115
       3d   -157.4609
  29-  1s -16961.4238  2s  -2342.3114  2p  -2091.3833  3s   -378.1217  3p   -294.9352
       3d   -157.4855
  30-  1s -16961.4528  2s  -2342.3394  2p  -2091.4115  3s   -378.1470  3p   -294.9605
       3d   -157.5108
  31-  1s -16961.2540  2s  -2342.1466  2p  -2091.2182  3s   -377.9599  3p   -294.7736
       3d   -157.3240
  32-  1s -16961.3033  2s  -2342.1946  2p  -2091.2665  3s   -378.0036  3p   -294.8172
       3d   -157.3678
  33-  1s -93499.7657  2s -16932.1311  2p -14454.4856  3s  -4131.1052  3p  -3424.0109
       3d  -2728.3143  4s   -971.2313  4p   -738.2018  4d   -475.5328  4f   -186.7437
       5p   -107.8510
  34-  1s -93499.7967  2s -16932.1633  2p -14454.5177  3s  -4131.1387  3p  -3424.0445
       3d  -2728.3478  4s   -971.2667  4p   -738.2374  4d   -475.5685  4f   -186.7797
       5p   -107.8914
  35-  1s -93499.8801  2s -16932.2446  2p -14454.5991  3s  -4131.2198  3p  -3424.1256
       3d  -2728.4287  4s   -971.3478  4p   -738.3184  4d   -475.6495  4f   -186.8606
       5p   -107.9727
  36-  1s -93499.8996  2s -16932.2626  2p -14454.6172  3s  -4131.2371  3p  -3424.1429
       3d  -2728.4461  4s   -971.3642  4p   -738.3347  4d   -475.6656  4f   -186.8767
       5p   -107.9871
  37-  1s -93499.7746  2s -16932.1396  2p -14454.4941  3s  -4131.1144  3p  -3424.0202
       3d  -2728.3234  4s   -971.2416  4p   -738.2122  4d   -475.5433  4f   -186.7543
       5p   -107.8645
  38-  1s -93499.7722  2s -16932.1357  2p -14454.4903  3s  -4131.1090  3p  -3424.0147
       3d  -2728.3181  4s   -971.2341  4p   -738.2044  4d   -475.5353  4f   -186.7461
       5p   -107.8516
  39-  1s -93499.7043  2s -16932.0728  2p -14454.4273  3s  -4131.0449  3p  -3423.9506
       3d  -2728.2544  4s   -971.1678  4p   -738.1381  4d   -475.4689  4f   -186.6796
       5p   -107.7779
  40-  1s -93499.7120  2s -16932.0803  2p -14454.4348  3s  -4131.0518  3p  -3423.9575
       3d  -2728.2614  4s   -971.1739  4p   -738.1441  4d   -475.4749  4f   -186.6854
       5p   -107.7821
  41-  1s -93499.8505  2s -16932.2145  2p -14454.5691  3s  -4131.1873  3p  -3424.0930
       3d  -2728.3965  4s   -971.3115  4p   -738.2818  4d   -475.6125  4f   -186.8234
       5p   -107.9269
  42-  1s -93499.8703  2s -16932.2346  2p -14454.5892  3s  -4131.2082  3p  -3424.1140
       3d  -2728.4174  4s   -971.3336  4p   -738.3040  4d   -475.6348  4f   -186.8457
       5p   -107.9522
  43-  1s -93499.8196  2s -16932.1828  2p -14454.5374  3s  -4131.1560  3p  -3424.0618
       3d  -2728.3651  4s   -971.2810  4p   -738.2513  4d   -475.5821  4f   -186.7929
       5p   -107.8986
  44-  1s -93499.7976  2s -16932.1590  2p -14454.5137  3s  -4131.1310  3p  -3424.0367
       3d  -2728.3401  4s   -971.2543  4p   -738.2244  4d   -475.5550  4f   -186.7657
       5p   -107.8675
```
